# Local structure and the atoms' vibrations: CaTi2V4O15, polymorph F1

The nominal charges in CaTi2V4O15 are Ca +2, Ti +4, V +5 and O -2.

Local structure and the atoms' vibrations of polymorph F1: near contacts, from the learned potential's harmonic phonons
Polymorph F1's values are those of ordering F1-1 (C2/m, 44 atoms) alone. It stands for 98% of the weight at 300 K, which is its own and that of any other orderings that weren't calculated and are assigned to it. It is periodic, so disorder among the sites isn't included.
| Pair | Contacts in the primitive cell | Mean length (Å) | Static variance (Å²) | Thermal σ² at 20 K (Å²) | At 300 K | Range of lengths (Å) | Range of σ² at 300 K |
| --- | --- | --- | --- | --- | --- | --- | --- |
| Ca–O | 12 | 2.345 | 0.0003 | 0.0042 | 0.0075 | 2.319 to 2.365 | 0.0066 to 0.0083 |
| Ti–O | 24 | 1.961 | 0.0187 | 0.0030 | 0.0047 | 1.791 to 2.271 | 0.0026 to 0.0103 |
| V–O | 38 | 1.814 | 0.0184 | 0.0023 | 0.0030 | 1.607 to 1.978 | 0.0015 to 0.0045 |

The atoms' vibrations in F1, where β is the reduced partition function ratio for a nominal isotope one unit heavier than the element's mean mass
| Element | Kinetic energy at 300 K (meV) | Mean force constant (N/m) | 1000 ln β per mass unit at 300 K | At 600 K |
| --- | --- | --- | --- | --- |
| O | 55.57 | 254 | 38.20 | 10.80 |
| Ca | 42.50 | 123 | 3.50 | 0.90 |
| Ti | 47.91 | 385 | 7.23 | 1.95 |
| V | 52.09 | 641 | 9.92 | 2.80 |

Limits and warnings
The motion is harmonic, so the peaks are symmetric. These values have no error bar of their own.
With the force constants interpolated between the supercell's own wave vectors, F1 has imaginary modes down to 0.37i THz, which are left out of any sum that meets them. At q = (1/5, 0, 1/5) in the conventional cell's reciprocal axes, interpolation gives 0.37i THz, and a supercell that holds that wave vector gives 0.53 THz. So that mode is an artefact of the interpolation. False softness tends to overstate the atoms' thermal motion, and makes other values that hang on the lowest modes less sure.
For Ca in F1 41% of the rms force isn't harmonic at 600 K, so that element's motion is rough from there.
No separate long-range electric term is added to the phonons, so the splitting of longitudinal from transverse optical modes is missing at Γ and rough near it.
The list of V–O contacts stops at a gap after 1.978 Å. The next, at 2.197 Å, is still a close one, so the count doesn't give the coordination number.

Wall time and hardware
The phonons, the pair distributions and the neutron spectra together, in the learned potential, for F1 (44 atoms in the cell): 67 s on one H100 and 20 CPU cores, both shared with up to five other calculations.
